# The study of a defect in HSE06 for RbSbBr6: Rb3Sb5Br28

Its self-consistent runs, the preliminary ones and those for corrections included. Energies and band edges depend on the cutoff and k-points, and different programs and functionals share no zero. A gap that is reported also takes in k-points off these meshes
| Program | Functional | Cutoff (eV) | Cell | Å³/atom | k-points | Energy (eV) | Band edges on its mesh (eV) | Pressure (GPa) | Largest force (eV/Å) |
| --- | --- | --- | --- | --- | --- | --- | --- | --- | --- |
| Our DFT code | r2scan+rvv10 | 500 | Rb2Sb2Br12 | 32.400 | 9 | −53059.55749 | 2.4391 3.7762 | −0.101 | 0.0122 |
| Our DFT code | r2scan+rvv10 | 500 | Rb2Sb2Br12 | 32.240 | 9 | −53059.55822 | 2.4926 3.8377 | 0.002 | 0.0049 |
| Our DFT code | r2scan+rvv10 | 500 | Rb2Sb2Br12 | 32.240 | 23 | −53059.55885 | 2.4971 3.8377 | 0.002 | 0.0051 |
| Our DFT code | r2scan (the frozen core as stored) | 500 | Rb2Sb2Br12 | 32.240 | 9 | −53083.01092 | 2.4963 3.8516 | 0.744 | 0.0215 |
| Our DFT code | r2scan (the frozen core as stored) | 500 | Rb2Sb2Br12 | 32.240 | 23 | −53083.01151 | 2.5008 3.8516 | 0.744 | 0.0211 |
| Our DFT code | r2scan (the frozen core as stored) | 500 | Rb2Sb2Br12 | 32.240 | 23 | −53083.01151 | 2.5008 3.8516 |  |  |
| Our DFT code | hse06 (the frozen core as stored) | 500 | Rb2Sb2Br12 | 32.240 | 6 | −52950.14291 | 2.0211 4.0613 |  |  |
| Our DFT code | r2scan (the frozen core as stored) | 500 | Rb2Sb2Br12 | 32.240 | 18 | −53083.01143 | 2.5000 3.8516 | 0.744 | 0.0212 |
| VASP | r2scan | 330 | Rb2Sb2Br12 | 32.240 | 18 | −252.77027 |  | 0.717 | 0.0326 |
| VASP | r2scan+rvv10 | 330 | Rb2Sb2Br12 | 32.240 | 18 | −249.60330 |  | 0.083 | 0.0077 |
| Our DFT code | r2scan | 500 | Rb2Sb2Br12 | 32.240 | 9 | −53083.01697 | 2.5028 3.8600 | 0.761 | 0.0182 |
| Our DFT code | r2scan | 500 | Rb2Sb2Br12 | 32.240 | 23 | −53083.01756 | 2.5072 3.8600 | 0.761 | 0.0178 |
| Our DFT code | r2scan | 500 | Rb2Sb2Br12 | 32.240 | 9 | −53083.01697 | 2.5028 3.8600 |  |  |
| Our DFT code | r2scan | 500 | Rb2Sb2Br12 | 32.240 | 18 | −53083.01748 | 2.5065 3.8600 |  |  |

Its other runs
| Program | Run | Functional | Cutoff or basis | Atoms | k-mesh | Charge | Energy (eV) | Levels round the gap (eV) |
| --- | --- | --- | --- | --- | --- | --- | --- | --- |
| VASP | supercell | pbesol | 300 eV | 48 | one point |  | −136.72745 | −0.162 −0.159 1.093 1.109 |
| VASP | supercell | pbesol | 300 eV | 47 | one point | +1 | −134.78141 | −0.259 −0.238 0.705 0.985 |
| VASP | supercell | pbesol | 300 eV | 47 | one point | +1 | −134.79703 | −0.260 −0.244 0.588 1.003 |
| VASP | supercell | pbesol | 300 eV | 47 | one point | +1 | −134.77538 | −0.259 −0.241 0.656 1.004 |
| VASP | supercell | pbesol | 300 eV | 47 | one point | -1 | −133.72511 | −0.111 0.415 0.982 0.995 |
| VASP | supercell | pbesol | 300 eV | 47 | one point |  | −134.27362 | −0.261 0.429 0.991 1.010; −0.288 −0.227 0.686 0.995 |
| VASP | supercell | pbesol | 300 eV | 47 | one point |  | −134.27558 | −0.265 0.414 0.986 1.008; −0.294 −0.233 0.665 0.991 |
| VASP | supercell | pbesol | 300 eV | 47 | one point |  | −134.27372 | −0.262 0.432 0.989 1.007; −0.288 −0.229 0.688 0.992 |
| VASP | supercell | r2scan+rvv10 | 330 eV | 48 | one point |  | −748.86681 | −0.475 −0.472 1.103 1.115 |
| VASP | supercell | r2scan+rvv10 | 330 eV | 47 | one point | +1 | −735.22147 | −0.572 −0.543 0.499 1.013 |
| VASP | supercell | r2scan+rvv10 | 330 eV | 47 | one point | -1 | −734.36099 | −0.316 0.294 0.944 0.956 |
| VASP | supercell | r2scan+rvv10 | 330 eV | 47 | one point |  | −734.89443 | −0.568 0.215 0.987 1.003; −0.606 −0.521 0.756 0.990 |
| VASP | supercell | pbesol | 300 eV | 48 | one point |  | −136.72497 | −0.162 −0.157 1.092 1.106 |
| VASP | supercell | hse06 | 330 eV | 47 | one point | +1 | −156.14441 | −1.037 −1.016 0.703 1.260 |
| VASP | supercell | hse06 | 330 eV | 48 | one point |  | −158.64918 | −0.952 −0.951 1.347 1.352 |
| VASP | supercell | hse06 | 330 eV | 47 | one point |  | −155.69611 | −1.030 −0.058 1.221 1.245; −1.057 −0.979 0.959 1.224 |
| VASP | supercell | hse06 | 330 eV | 47 | one point | -1 | −155.06163 | −0.678 0.072 1.158 1.168 |
